# A search under pressure: Ca3Sc2Cr2S3F18

DFT here is VASP in r²SCAN+rVV10.

CrF3 at 5 GPa, as DFT relaxed it:
R-3c; a 4.677, b 4.677, c 13.201, α 90.0, β 90.0, γ 120.0
Cr 6b 0.000 0.000 0.500
F 18e 0.340 0.000 0.250
Cr has 6 F at 1.90 Å.

VASP's OSZICAR for CrF3 at 5 GPa, and the stress from its OUTCAR, to which the script adds a correction for the finite basis (the Pulay stress):
       N       E                     dE             d eps       ncg     rms          rms(c)
DAV:   1     0.161205579643E+04    0.16121E+04   -0.38811E+04 27064   0.238E+03
DAV:   2     0.152133258007E+03   -0.14599E+04   -0.13827E+04 29040   0.120E+03
DAV:   3    -0.954027135506E+02   -0.24754E+03   -0.23094E+03 39736   0.504E+02
DAV:   4    -0.112627151978E+03   -0.17224E+02   -0.16756E+02 39664   0.153E+02
DAV:   5    -0.113259691747E+03   -0.63254E+00   -0.61751E+00 38400   0.272E+01
DAV:   6    -0.113304319174E+03   -0.44627E-01   -0.44099E-01 39240   0.674E+00    0.253E+01
DAV:   7    -0.772090912924E+02    0.36095E+02   -0.19941E+01 33472   0.901E+01    0.156E+01
DAV:   8    -0.746484608203E+02    0.25606E+01   -0.19887E+01 40280   0.830E+01    0.115E+01
DAV:   9    -0.747251890137E+02   -0.76728E-01   -0.83747E-01 37592   0.227E+01    0.969E+00
DAV:  10    -0.747432514251E+02   -0.18062E-01   -0.11416E+00 32328   0.142E+01    0.338E+00
DAV:  11    -0.747903818230E+02   -0.47130E-01   -0.18154E-01 35128   0.923E+00    0.137E+00
DAV:  12    -0.747983208093E+02   -0.79390E-02   -0.28654E-02 38056   0.336E+00    0.407E-01
DAV:  13    -0.747994543838E+02   -0.11336E-02   -0.37045E-03 38320   0.170E+00    0.260E-01
DAV:  14    -0.747994823057E+02   -0.27922E-04   -0.10701E-03 39384   0.102E+00    0.463E-02
DAV:  15    -0.747995090218E+02   -0.26716E-04   -0.11122E-04 37848   0.130E-01    0.476E-02
DAV:  16    -0.747995089366E+02    0.85151E-07   -0.16781E-05 28072   0.680E-02
   1 F= -.74799509E+02 E0= -.74799509E+02  d E =-.215937E-78  mag=     6.0000
  in kB      37.42148    37.42148    38.49771     0.00000     0.00000     0.00000
  external pressure =       37.78 kB  Pullay stress =        0.00 kB

ScF3 at 5 GPa, as DFT relaxed it:
Pnma; a 5.495, b 6.449, c 4.511, α 90.0, β 90.0, γ 90.0
Sc 4c 0.132 0.250 0.463
F 8d 0.666 0.935 0.843
F 4c 0.036 0.750 0.139
Sc has 8 F at 1.99–2.22 Å.

VASP's OSZICAR for ScF3 at 5 GPa, and the stress from its OUTCAR, to which the script adds a correction for the finite basis (the Pulay stress):
       N       E                     dE             d eps       ncg     rms          rms(c)
DAV:   1    -0.156517838191E+03   -0.15652E+03   -0.35011E+00  7802   0.208E+01    0.192E+00
DAV:   2    -0.156410550936E+03    0.10729E+00   -0.24018E-01  8320   0.694E+00    0.724E-01
DAV:   3    -0.156407456378E+03    0.30946E-02   -0.61009E-02  8728   0.198E+00    0.444E-01
DAV:   4    -0.156408306031E+03   -0.84965E-03   -0.19980E-02  8624   0.158E+00    0.256E-01
DAV:   5    -0.156407290091E+03    0.10159E-02   -0.98669E-03  8856   0.113E+00    0.156E-01
DAV:   6    -0.156406919249E+03    0.37084E-03   -0.10477E-03  8320   0.490E-01    0.375E-02
DAV:   7    -0.156406906655E+03    0.12594E-04   -0.13964E-04  8948   0.121E-01    0.725E-03
DAV:   8    -0.156406905206E+03    0.14492E-05   -0.27543E-06  3730   0.265E-02
   1 F= -.15640691E+03 E0= -.15640691E+03  d E =-.508173E-37
  in kB      40.93362    40.80912    40.17401     0.00000     0.00000     0.00000
  external pressure =       40.64 kB  Pullay stress =        0.00 kB

Ca2ScF7 at 5 GPa, as DFT relaxed it:
P21/c; a 5.058, b 11.480, c 7.766, α 90.0, β 90.7, γ 90.0
Ca 4e 0.766 0.564 0.173
Ca 4e 0.762 0.222 0.057
Sc 4e 0.279 0.125 0.790
F 4e 0.223 0.146 0.045
F 4e 0.004 0.257 0.811
F 4e 0.803 0.045 0.207
F 4e 0.500 0.103 0.572
F 4e 0.502 0.226 0.302
F 4e 0.652 0.429 0.376
F 4e 0.007 0.103 0.585
Ca has 9 F at 2.29–2.49 Å; Sc has 7 F at 2.00–2.11 Å.

VASP's OSZICAR for Ca2ScF7 at 5 GPa, and the stress from its OUTCAR, to which the script adds a correction for the finite basis (the Pulay stress):
       N       E                     dE             d eps       ncg     rms          rms(c)
DAV:   1    -0.398201613614E+03   -0.39820E+03   -0.85902E+00 11248   0.175E+01    0.362E+00
DAV:   2    -0.397923025634E+03    0.27859E+00   -0.12642E+00 11704   0.985E+00    0.162E+00
DAV:   3    -0.397920951759E+03    0.20739E-02   -0.22176E-01 12488   0.228E+00    0.162E+00
DAV:   4    -0.397930626889E+03   -0.96751E-02   -0.72918E-02 12032   0.193E+00    0.670E-01
DAV:   5    -0.397921088622E+03    0.95383E-02   -0.14348E-02 11776   0.844E-01    0.435E-01
DAV:   6    -0.397920064809E+03    0.10238E-02   -0.11763E-02 12352   0.557E-01    0.435E-02
DAV:   7    -0.397920130579E+03   -0.65771E-04   -0.60276E-04 11736   0.180E-01    0.383E-02
DAV:   8    -0.397920134904E+03   -0.43248E-05   -0.25686E-05  5856   0.412E-02
   1 F= -.39792013E+03 E0= -.39792013E+03  d E =-.693850E-49
  in kB      44.27181    44.35266    44.30710     0.00000     0.00000     0.18958
  external pressure =       44.31 kB  Pullay stress =        0.00 kB

S at 5 GPa, as DFT relaxed it:
Fddd (origin choice 1); a 9.490, b 11.848, c 23.211, α 90.0, β 90.0, γ 90.0
S 32h 0.229 0.166 0.820
S 32h 0.068 0.138 0.877
S 32h 0.159 0.082 0.951
S 32h 0.155 0.710 0.510
S–S contacts of 2.03–2.05 Å.

VASP's OSZICAR for S at 5 GPa, and the stress from its OUTCAR, to which the script adds a correction for the finite basis (the Pulay stress):
       N       E                     dE             d eps       ncg     rms          rms(c)
DAV:   1    -0.248665980828E+03   -0.24867E+03   -0.58788E+00  6690   0.746E+00    0.435E+00
DAV:   2    -0.248655406313E+03    0.10575E-01   -0.14280E-01  7688   0.115E+00    0.287E+00
DAV:   3    -0.248657408067E+03   -0.20018E-02   -0.60527E-02  7330   0.618E-01    0.249E-01
DAV:   4    -0.248656473511E+03    0.93456E-03   -0.11285E-02  6904   0.262E-01    0.161E-01
DAV:   5    -0.248656488820E+03   -0.15309E-04   -0.83954E-04  8266   0.682E-02    0.989E-02
DAV:   6    -0.248656492989E+03   -0.41688E-05   -0.73618E-05  7360   0.255E-02
   1 F= -.24865649E+03 E0= -.24865649E+03  d E =-.160812E-10
  in kB      49.90516    50.23023    49.01154     0.00000     0.00000    -0.00000
  external pressure =       49.72 kB  Pullay stress =        0.00 kB
